# A pull to the peak of the stress for S1: Ta4Se3O19

Its self-consistent runs, the preliminary ones and those for corrections included. Energies and band edges depend on the cutoff and k-points, and different programs and functionals share no zero. A gap that is reported also takes in k-points off these meshes
| Program | Functional | Cutoff (eV) | Cell | Å³/atom | k-points | Energy (eV) | Band edges on its mesh (eV) | Pressure (GPa) | Largest force (eV/Å) |
| --- | --- | --- | --- | --- | --- | --- | --- | --- | --- |
| Our DFT code | r2scan+rvv10 (spin) | 500 | Ta4Se3O19 | 13.686 | 19 | −66994.39429 | 5.1578 7.9304 | −0.617 | 0.1770 |
| Our DFT code | r2scan+rvv10 (spin) | 500 | Ta4Se3O19 | 13.645 | 19 | −66994.39884 | 5.2031 7.9750 | −0.001 | 0.0020 |
| Our DFT code | r2scan+rvv10 (spin) | 500 | Ta4Se3O19 | 13.645 | 61 | −66994.39918 | 5.1992 7.9762 | −0.001 | 0.0027 |
| Our DFT code | r2scan+rvv10 (spin) | 500 | Ta4Se3O19 | 13.704 | 26 | −66994.38800 | 5.1348 7.9023 | −0.284 | 0.0018 |
| Our DFT code | r2scan+rvv10 (spin) | 500 | Ta4Se3O19 | 13.842 | 26 | −66994.37395 | 5.0193 7.8095 | −1.095 | 0.0016 |
| Our DFT code | r2scan+rvv10 (spin) | 500 | Ta4Se3O19 | 13.842 | 26 | −66994.37437 | 5.0110 7.7866 | −1.012 | 0.0015 |
| Our DFT code | r2scan+rvv10 (spin) | 500 | Ta4Se3O19 | 13.703 | 26 | −66994.37423 | 5.1173 7.8946 | −0.134 | 0.0017 |
| Our DFT code | r2scan+rvv10 (spin) | 500 | Ta4Se3O19 | 13.703 | 26 | −66994.38106 | 5.1545 7.9210 | −0.380 | 0.0018 |
| Our DFT code | r2scan+rvv10 (spin) | 500 | Ta4Se3O19 | 13.703 | 26 | −66994.37705 | 5.1369 7.9068 | −0.222 | 0.0021 |
| Our DFT code | r2scan+rvv10 (spin) | 500 | Ta4Se3O19 | 13.711 | 26 | −66994.38815 | 5.1306 7.9000 | −0.333 | 0.0023 |
| Our DFT code | r2scan+rvv10 (spin) | 500 | Ta4Se3O19 | 13.901 | 26 | −66994.23007 | 4.9566 7.6986 | −1.301 | 0.0015 |
| Our DFT code | r2scan+rvv10 (spin) | 500 | Ta4Se3O19 | 13.895 | 26 | −66994.23045 | 4.9581 7.6985 | −1.253 | 0.0021 |
| Our DFT code | r2scan+rvv10 (spin) | 500 | Ta4Se3O19 | 14.125 | 26 | −66993.77683 | 4.7967 7.5343 | −2.305 | 0.0067 |
| Our DFT code | r2scan+rvv10 (spin) | 500 | Ta4Se3O19 | 14.118 | 26 | −66993.79165 | 4.8056 7.5439 | −2.090 | 0.0063 |
| Our DFT code | r2scan+rvv10 (spin) | 500 | Ta4Se3O19 | 14.096 | 26 | −66993.79812 | 4.8347 7.5658 | −1.801 | 0.0042 |
| Our DFT code | r2scan+rvv10 (spin) | 500 | Ta4Se3O19 | 14.084 | 26 | −66993.79953 | 4.8531 7.5792 | −1.644 | 0.0073 |
| Our DFT code | r2scan+rvv10 (spin) | 500 | Ta4Se3O19 | 14.242 | 26 | −66993.57208 | 4.6536 7.4647 | −1.713 | 0.0109 |
| Our DFT code | r2scan+rvv10 (spin) | 500 | Ta4Se3O19 | 14.103 | 26 | −66993.73298 | 4.7831 7.4971 | −1.368 | 0.0080 |
| Our DFT code | r2scan+rvv10 (spin) | 500 | Ta4Se3O19 | 13.970 | 26 | −66993.75257 | 4.9322 7.6099 | −0.871 | 0.0066 |
| Our DFT code | r2scan+rvv10 (spin) | 500 | Ta4Se3O19 | 13.975 | 26 | −66993.75443 | 4.9305 7.6124 | −0.940 | 0.0070 |
| Our DFT code | r2scan+rvv10 (spin) | 500 | Ta4Se3O19 | 13.961 | 26 | −66993.75473 | 4.9490 7.6313 | −0.898 | 0.0035 |
| Our DFT code | r2scan+rvv10 (spin) | 500 | Ta4Se3O19 | 13.950 | 26 | −66993.75479 | 4.9608 7.6418 | −0.844 | 0.0107 |
| Our DFT code | r2scan+rvv10 (spin) | 500 | Ta4Se3O19 | 13.954 | 26 | −66993.75477 | 4.9565 7.6385 | −0.876 | 0.0101 |
| Our DFT code | r2scan+rvv10 (spin) | 500 | Ta4Se3O19 | 13.952 | 26 | −66993.75479 | 4.9585 7.6404 | −0.854 | 0.0099 |
| Our DFT code | r2scan+rvv10 (spin) | 500 | Ta4Se3O19 | 13.953 | 26 | −66993.75478 | 4.9580 7.6398 | −0.857 | 0.0060 |
| Our DFT code | r2scan+rvv10 (spin) | 500 | Ta4Se3O19 | 13.993 | 26 | −66994.02923 | 4.8723 7.5996 | −1.590 | 0.0047 |
| Our DFT code | r2scan+rvv10 (spin) | 500 | Ta4Se3O19 | 14.005 | 26 | −66994.03400 | 4.8668 7.5978 | −1.725 | 0.0079 |
| Our DFT code | r2scan+rvv10 (spin) | 500 | Ta4Se3O19 | 14.006 | 26 | −66994.03420 | 4.8670 7.6011 | −1.754 | 0.0079 |
| Our DFT code | r2scan+rvv10 (spin) | 500 | Ta4Se3O19 | 14.167 | 26 | −66993.64396 | 4.8426 7.5736 | −1.546 | 0.0093 |
| Our DFT code | r2scan+rvv10 (spin) | 500 | Ta4Se3O19 | 14.034 | 26 | −66993.69093 | 5.0096 7.6710 | −1.065 | 0.0068 |
| Our DFT code | r2scan+rvv10 (spin) | 500 | Ta4Se3O19 | 14.006 | 26 | −66993.78324 | 4.8312 7.6060 | −0.934 | 0.0104 |
| Our DFT code | r2scan+rvv10 (spin) | 500 | Ta4Se3O19 | 13.923 | 26 | −66993.81600 | 4.9202 7.6674 | −0.630 | 0.0076 |
| Our DFT code | r2scan+rvv10 (spin) | 500 | Ta4Se3O19 | 13.879 | 26 | −66993.84667 | 4.9827 7.6591 | −0.493 | 0.0062 |
| Our DFT code | r2scan+rvv10 (spin) | 500 | Ta4Se3O19 | 13.904 | 26 | −66993.84746 | 4.9573 7.6425 | −0.628 | 0.0091 |
| Our DFT code | r2scan+rvv10 (spin) | 500 | Ta4Se3O19 | 13.905 | 26 | −66993.84746 | 4.9568 7.6415 | −0.635 | 0.0075 |
| Our DFT code | r2scan+rvv10 (spin) | 500 | Ta4Se3O19 | 13.952 | 26 | −66994.14024 | 4.9091 7.6424 | −1.508 | 0.0055 |
| Our DFT code | r2scan+rvv10 (spin) | 500 | Ta4Se3O19 | 14.046 | 26 | −66993.91470 | 4.8453 7.5735 | −1.780 | 0.0081 |
| Our DFT code | r2scan+rvv10 (spin) | 500 | Ta4Se3O19 | 14.054 | 26 | −66993.91608 | 4.8378 7.5701 | −1.871 | 0.0055 |
| Our DFT code | r2scan+rvv10 (spin) | 500 | Ta4Se3O19 | 14.057 | 26 | −66993.91610 | 4.8370 7.5700 | −1.912 | 0.0080 |
